# A shear to the peak of the stress for S1: Zn3Ag2As2O9

Its self-consistent runs, the preliminary ones and those for corrections included. Energies and band edges depend on the cutoff and k-points, and different programs and functionals share no zero. A gap that is reported also takes in k-points off these meshes
| Program | Functional | Cutoff (eV) | Cell | Å³/atom | k-points | Energy (eV) | Band edges on its mesh (eV) | Pressure (GPa) | Largest force (eV/Å) |
| --- | --- | --- | --- | --- | --- | --- | --- | --- | --- |
| Our DFT code | r2scan+rvv10 | 500 | Ag2Zn3As2O9 | 12.529 | 26 | −40016.07672 | 7.8849 9.2170 | 0.007 | 0.0118 |
| Our DFT code | r2scan+rvv10 | 500 | Ag2Zn3As2O9 | 12.529 | 123 | −40016.07728 | 7.8927 9.2170 | 0.008 | 0.0116 |
| Our DFT code | r2scan+rvv10 | 500 | Ag2Zn3As2O9 | 12.529 | 50 | −40016.07354 | 7.8998 9.2214 | 0.099 | 0.0016 |
| Our DFT code | r2scan+rvv10 | 500 | Ag2Zn3As2O9 | 12.654 | 50 | −40016.06662 | 7.7492 9.0417 | −0.905 | 0.0006 |
| Our DFT code | r2scan+rvv10 | 500 | Ag2Zn3As2O9 | 12.654 | 50 | −40016.06596 | 7.7613 9.0517 | −0.907 | 0.0006 |
| Our DFT code | r2scan+rvv10 | 500 | Ag2Zn3As2O9 | 12.654 | 50 | −40016.06593 | 7.7545 9.0557 | −0.894 | 0.0012 |
| Our DFT code | r2scan+rvv10 | 500 | Ag2Zn3As2O9 | 12.529 | 50 | −40016.07277 | 7.9013 9.2217 | 0.090 | 0.0014 |
| Our DFT code | r2scan+rvv10 | 500 | Ag2Zn3As2O9 | 12.529 | 50 | −40016.07200 | 7.9159 9.2315 | 0.352 | 0.0006 |
| Our DFT code | r2scan+rvv10 | 500 | Ag2Zn3As2O9 | 12.550 | 50 | −40016.07385 | 7.8816 9.1958 | −0.001 | 0.0016 |
| Our DFT code | r2scan+rvv10 | 500 | Ag2Zn3As2O9 | 12.611 | 50 | −40016.02271 | 7.8201 9.1259 | −0.106 | 0.0008 |
| Our DFT code | r2scan+rvv10 | 500 | Ag2Zn3As2O9 | 12.601 | 50 | −40016.02271 | 7.8340 9.1414 | −0.005 | 0.0013 |
| Our DFT code | r2scan+rvv10 | 500 | Ag2Zn3As2O9 | 12.671 | 50 | −40015.85988 | 7.7528 9.0506 | −0.164 | 0.0017 |
| Our DFT code | r2scan+rvv10 | 500 | Ag2Zn3As2O9 | 12.655 | 50 | −40015.85913 | 7.7693 9.0739 | −0.019 | 0.0011 |
| Our DFT code | r2scan+rvv10 | 500 | Ag2Zn3As2O9 | 12.710 | 50 | −40015.59673 | 7.6698 8.9808 | −0.177 | 0.0115 |
| Our DFT code | r2scan+rvv10 | 500 | Ag2Zn3As2O9 | 12.701 | 50 | −40015.59456 | 7.6827 9.0003 | 0.015 | 0.0060 |
| Our DFT code | r2scan+rvv10 | 500 | Ag2Zn3As2O9 | 12.706 | 50 | −40015.59421 | 7.6782 8.9959 | 0.010 | 0.0081 |
| Our DFT code | r2scan+rvv10 | 500 | Ag2Zn3As2O9 | 12.756 | 50 | −40015.26284 | 7.6382 8.9327 | 0.357 | 0.0082 |
| Our DFT code | r2scan+rvv10 | 500 | Ag2Zn3As2O9 | 12.893 | 50 | −40015.29115 | 7.4743 8.8290 | 0.134 | 0.0031 |
| Our DFT code | r2scan+rvv10 | 500 | Ag2Zn3As2O9 | 12.931 | 50 | −40015.28666 | 7.4399 8.7923 | 0.006 | 0.0057 |
| Our DFT code | r2scan+rvv10 | 500 | Ag2Zn3As2O9 | 12.931 | 50 | −40015.28847 | 7.4492 8.7931 | 0.021 | 0.0047 |
| Our DFT code | r2scan+rvv10 | 500 | Ag2Zn3As2O9 | 12.938 | 50 | −40015.28800 | 7.4419 8.7851 | −0.007 | 0.0146 |
| Our DFT code | r2scan+rvv10 | 500 | Ag2Zn3As2O9 | 12.681 | 50 | −40015.73807 | 7.7249 9.0357 | −0.011 | 0.0057 |
| Our DFT code | r2scan+rvv10 | 500 | Ag2Zn3As2O9 | 12.676 | 50 | −40015.73863 | 7.7284 9.0401 | −0.007 | 0.0064 |
| Our DFT code | r2scan+rvv10 | 500 | Ag2Zn3As2O9 | 12.825 | 50 | −40015.43565 | 7.5644 8.8948 | 0.074 | 0.0081 |
| Our DFT code | r2scan+rvv10 | 500 | Ag2Zn3As2O9 | 12.847 | 50 | −40015.43202 | 7.5341 8.8841 | 0.106 | 0.0072 |
| Our DFT code | r2scan+rvv10 | 500 | Ag2Zn3As2O9 | 12.881 | 50 | −40015.43029 | 7.4939 8.8516 | 0.011 | 0.0071 |
| Our DFT code | r2scan+rvv10 | 500 | Ag2Zn3As2O9 | 12.878 | 50 | −40015.43105 | 7.5017 8.8539 | 0.011 | 0.0058 |
| Our DFT code | r2scan+rvv10 | 500 | Ag2Zn3As2O9 | 12.691 | 50 | −40015.66911 | 7.7042 9.0176 | −0.004 | 0.0033 |
| Our DFT code | r2scan+rvv10 | 500 | Ag2Zn3As2O9 | 12.794 | 50 | −40015.50877 | 7.5989 8.9231 | −0.009 | 0.0050 |
| Our DFT code | r2scan+rvv10 | 500 | Ag2Zn3As2O9 | 12.794 | 50 | −40015.50746 | 7.5997 8.9280 | 0.031 | 0.0060 |
| Our DFT code | r2scan+rvv10 | 500 | Ag2Zn3As2O9 | 12.810 | 50 | −40015.50448 | 7.5794 8.9185 | 0.031 | 0.0110 |
| Our DFT code | r2scan+rvv10 | 500 | Ag2Zn3As2O9 | 12.814 | 50 | −40015.50468 | 7.5752 8.9144 | 0.015 | 0.0095 |
